# A swap for F1-1: Mg2SbP3O12

Its self-consistent runs, the preliminary ones and those for corrections included. Energies and band edges depend on the cutoff and k-points, and different programs and functionals share no zero. A gap that is reported also takes in k-points off these meshes
| Program | Functional | Cutoff (eV) | Cell | Å³/atom | k-points | Energy (eV) | Band edges on its mesh (eV) | Pressure (GPa) | Largest force (eV/Å) |
| --- | --- | --- | --- | --- | --- | --- | --- | --- | --- |
| Our DFT code | r2scan+rvv10 | 500 | Mg4Sb2P6O24 | 10.974 | 14 | −38914.01121 | 5.6115 8.7457 | 0.381 | 0.0859 |
| Our DFT code | r2scan+rvv10 | 500 | Mg4Sb2P6O24 | 11.007 | 14 | −38914.01433 | 5.5717 8.7302 | 0.002 | 0.0079 |
| Our DFT code | r2scan+rvv10 | 500 | Mg4Sb2P6O24 | 11.007 | 61 | −38914.01441 | 5.5745 8.7301 | 0.002 | 0.0078 |
| Our DFT code | r2scan+rvv10 | 500 | Sb6Mg12P18O72 | 11.007 | 6 | −116741.04176 | 6.1556 8.5334 | 0.154 | 0.0076 |
| Our DFT code | r2scan+rvv10 (spin) | 500 | Sb6Mg12P18O72 | 11.007 | 6 | −116741.04176 | 6.1556 8.5334 | 0.154 | 0.0074 |
| Our DFT code | r2scan+rvv10 (spin) | 500 | Sb6Mg12P18O72 | 11.007 | 6 | −116741.04176 | 6.1556 8.5334 | 0.154 | 0.0075 |
| Our DFT code | r2scan+rvv10 | 500 | Mg12Sb6P18O72 | 11.007 | 6 | −116740.72082 | 6.1006 8.0591 | 0.040 | 0.0080 |
| Our DFT code | r2scan+rvv10 (spin) | 500 | Mg12Sb6P18O72 | 11.007 | 6 | −116740.72082 | 6.1006 8.0591 | 0.040 | 0.0080 |
| Our DFT code | r2scan+rvv10 | 500 | Sb6Mg12P18O72 | 11.007 | 6 | −116740.31683 | 6.2329 8.3138 | 0.331 | 0.0045 |
| Our DFT code | r2scan+rvv10 (spin) | 500 | Sb6Mg12P18O72 | 11.007 | 6 | −116740.31683 | 6.2329 8.3138 | 0.331 | 0.0044 |
| Our DFT code | r2scan+rvv10 | 500 | Mg4Sb2P6O24 | 11.007 | 28 | −38914.01439 | 5.5721 8.7301 | 0.002 | 0.0078 |
| Our DFT code | r2scan+rvv10 | 500 | Mg4Sb2P6O24 | 11.007 | 14 | −38914.01433 | 5.5717 8.7301 |  |  |
| Our DFT code | r2scan+rvv10 | 500 | Mg4Sb2P6O24 | 11.007 | 14 | −38914.01436 | 5.5449 8.7301 | 0.002 | 0.0078 |
| Our DFT code | r2scan+rvv10 | 500 | Sb6Mg12P18O72 | 11.007 | 10 | −116741.04189 | 6.1529 8.5334 | 0.154 | 0.0075 |
| Our DFT code | r2scan+rvv10 | 500 | Mg12Sb6P18O72 | 11.007 | 6 | −116742.04289 | 5.5450 8.7301 | 0.005 | 0.0167 |
